# A search for the voltage window for F1-1: Au5I4Cl

Its self-consistent runs, the preliminary ones and those for corrections included. Energies and band edges depend on the cutoff and k-points, and different programs and functionals share no zero
| Program | Functional | Cutoff (eV) | Cell | Å³/atom | k-points | Energy (eV) | Pressure (GPa) | Largest force (eV/Å) |
| --- | --- | --- | --- | --- | --- | --- | --- | --- |
| VASP | r2scan+rvv10 (spin) | 500 | Au4I4 | 33.309 | 6 | −295.33720 |  | 0.1507 |
| VASP | r2scan+rvv10 | 600 | Au4I4 | 32.504 | 6 | −295.34032 | 0.024 | 0.0066 |
| VASP | r2scan+rvv10 | 600 | Au4I4 | 32.504 | 18 | −295.38506 | −0.116 | 0.0169 |
| VASP | r2scan+rvv10 (spin) | 500 | Au2I2Cl4 | 29.917 | 10 | −173.21513 |  | 0.2661 |
| VASP | r2scan+rvv10 | 600 | Au2I2Cl4 | 29.679 | 7 | −173.25189 | −0.010 | 0.0050 |
| VASP | r2scan+rvv10 | 600 | Au2I2Cl4 | 29.679 | 30 | −173.25302 | 0.044 | 0.0053 |
| VASP | r2scan+rvv10 (spin) | 500 | Li1Cl1 | 16.998 | 10 | −14.03082 |  | 0.0000 |
| VASP | r2scan+rvv10 | 600 | Li1Cl1 | 16.451 | 10 | −14.03993 | −0.006 | 0.0000 |
| VASP | r2scan+rvv10 | 600 | Li1Cl1 | 16.451 | 35 | −14.04104 | 0.012 | 0.0000 |
| VASP | r2scan+rvv10 (spin) | 500 | Au2I4Cl2 | 35.789 | 14 | −209.20492 |  | 0.3148 |
| VASP | r2scan+rvv10 | 600 | Au2I4Cl2 | 33.173 | 14 | −209.29594 | 0.001 | 0.0081 |
| VASP | r2scan+rvv10 | 600 | Au2I4Cl2 | 33.147 | 14 | −209.29592 | −0.006 | 0.0030 |
| VASP | r2scan+rvv10 | 600 | Au2I4Cl2 | 33.147 | 52 | −209.28404 | 0.022 | 0.0329 |
| VASP | r2scan+rvv10 | 600 | Au2I4Cl2 | 33.147 | 42 | −209.28398 | 0.020 | 0.0324 |
| VASP | r2scan+rvv10 (spin) | 500 | Li2Au2Cl8 | 24.644 | 8 | −165.26482 |  | 0.1288 |
| VASP | r2scan+rvv10 | 600 | Li2Au2Cl8 | 23.511 | 7 | −165.33862 | −0.033 | 0.0034 |
| VASP | r2scan+rvv10 | 600 | Li2Au2Cl8 | 23.511 | 23 | −165.33348 | 0.034 | 0.0122 |
